# A search for the first reaction for Lu: Lu9Nb2Tl

Its self-consistent runs, the preliminary ones and those for corrections included. Energies and band edges depend on the program, functional, cutoff and k-points. VASP's pressures are less well converged than its energies
| Program | Functional | Cutoff (eV) | Cell | Å³/atom | k-points | Energy (eV) | Pressure (GPa) | Largest force (eV/Å) |
| --- | --- | --- | --- | --- | --- | --- | --- | --- |
| VASP | r2scan+rvv10 (spin) | 500 | Lu16O24 | 13.857 | 3 | −891.04934 |  | 0.0660 |
| VASP | r2scan+rvv10 | 600 | Lu16O24 | 13.928 | 3 | −891.07585 | −0.077 | 0.0140 |
| VASP | r2scan+rvv10 | 600 | Lu16O24 | 13.928 | 7 | −891.07770 | 0.131 | 0.0142 |
| VASP | r2scan+rvv10 (spin) | 500 | Lu3 | 28.104 | 10 | −111.84053 |  | 0.0194 |
| VASP | r2scan+rvv10 (spin) | 600 | Lu3 | 29.147 | 14 | −111.89598 | 0.074 | 0.0072 |
| VASP | r2scan+rvv10 | 500 | Lu3 | 29.147 | 42 | −111.80758 |  | 0.0876 |
| VASP | r2scan+rvv10 (spin) | 500 | Lu3 | 29.147 | 42 | −111.87312 |  | 0.0733 |
| VASP | r2scan+rvv10 (spin) | 500 | Lu3 | 29.147 | 42 | −111.87312 |  | 0.0731 |
| VASP | r2scan+rvv10 (spin) | 500 | Lu6 | 29.147 | 21 | −223.70808 |  | 0.0445 |
| VASP | r2scan+rvv10 (spin) | 500 | Lu6 | 29.147 | 57 | −223.64738 |  | 0.0431 |
| VASP | r2scan+rvv10 (spin) | 500 | Lu3 | 29.147 | 48 | −111.87009 |  | 0.0697 |
| VASP | r2scan+rvv10 (spin) | 500 | Lu6 | 29.147 | 64 | −223.63920 |  | 0.0751 |
| VASP | r2scan+rvv10 (spin) | 600 | Lu3 | 29.147 | 144 | −111.87589 | 0.019 | 0.0655 |
